# A search for the easiest hydrolysis for S1: Ba2AuF7

Its self-consistent runs, the preliminary ones and those for corrections included. Energies and band edges depend on the cutoff and k-points, and different programs and functionals share no zero
| Program | Functional | Cutoff (eV) | Cell | Å³/atom | k-points | Energy (eV) | Pressure (GPa) | Largest force (eV/Å) |
| --- | --- | --- | --- | --- | --- | --- | --- | --- |
| VASP | r2scan+rvv10 (spin) | 500 | Ba1F2 | 19.762 | 10 | −45.63153 |  | 0.0000 |
| VASP | r2scan+rvv10 | 600 | Ba1F2 | 19.520 | 8 | −45.62520 | 0.014 | 0.0000 |
| VASP | r2scan+rvv10 | 600 | Ba1F2 | 19.520 | 20 | −45.62528 | −0.003 | 0.0000 |
| VASP | r2scan+rvv10 (spin) | 500 | Ba2Au4F16 | 16.713 | 6 | −343.55286 |  | 0.1483 |
| VASP | r2scan+rvv10 | 600 | Ba2Au4F16 | 15.686 | 6 | −343.65658 | 0.003 | 0.0116 |
| VASP | r2scan+rvv10 | 600 | Ba2Au4F16 | 15.686 | 14 | −343.65633 | −0.092 | 0.0125 |
| VASP | r2scan+rvv10 | 600 | O1H2 | 650.000 | 1 | −15.06425 | −0.002 | 0.0013 |
| VASP | r2scan+rvv10 | 600 | O1H2 | 650.000 | 1 | −15.06427 | −0.002 | 0.0012 |
| VASP | r2scan+rvv10 | 600 | F1H1 | 975.000 | 1 | −9.02222 | 0.001 | 0.0006 |
| VASP | r2scan+rvv10 | 600 | F1H1 | 975.000 | 1 | −9.02222 | 0.001 | 0.0008 |
| VASP | r2scan+rvv10 (spin) | 500 | F6H2Ba2 | 14.082 | 14 | −111.13990 |  | 0.0955 |
| VASP | r2scan+rvv10 | 600 | F6H2Ba2 | 13.691 | 11 | −111.13955 | 0.006 | 0.0083 |
| VASP | r2scan+rvv10 | 600 | F6H2Ba2 | 13.691 | 48 | −111.13933 | 0.042 | 0.0082 |
